# A comparison of methods: Pd2SCl6 (part 1 of 2)

The nominal charges in Pd2SCl6 are Pd +4, S -2 and Cl -1.

VASP's OUTCAR for polymorph S2, relaxed in r2SCAN+D3(BJ)
  FREE ENERGIE OF THE ION-ELECTRON SYSTEM (eV)
  ---------------------------------------------------
  free  energy   TOTEN  =      -185.84554095 eV
  energy  without entropy=     -185.84554095  energy(sigma->0) =     -185.84554095
 Edisp (eV)   -1.93768
  in kB      -1.87773    -1.90867    -1.86882     0.00068     0.02940    -0.00255
  external pressure =       -1.89 kB  Pullay stress =        0.00 kB
 VOLUME and BASIS-vectors are now :
 -----------------------------------------------------------------------------
  energy-cutoff  :      600.00
  volume of cell :      450.42
      direct lattice vectors                 reciprocal lattice vectors
     7.423988319  0.001367882  0.009970384     0.134658174  0.014462052  0.028033377
    -0.841376526  7.827349535  0.003520424    -0.000111028  0.127715930  0.065149923
    -1.188261361 -3.952939869  7.747076867    -0.000173253 -0.000076649  0.129015261
  length of vectors
     7.423995140  7.872441019  8.778091971     0.138303453  0.143373232  0.129015400

VASP's OUTCAR for polymorph S2, relaxed in r2SCAN+D4
  FREE ENERGIE OF THE ION-ELECTRON SYSTEM (eV)
  ---------------------------------------------------
  free  energy   TOTEN  =      -185.56968150 eV
  energy  without entropy=     -185.56968150  energy(sigma->0) =     -185.56968150
  Edisp (eV):   -1.63810
  in kB      -1.90376    -1.84344    -1.89200     0.02581     0.07785     0.02199
  external pressure =       -1.88 kB  Pullay stress =        0.00 kB
 VOLUME and BASIS-vectors are now :
 -----------------------------------------------------------------------------
  energy-cutoff  :      600.00
  volume of cell :      456.22
      direct lattice vectors                 reciprocal lattice vectors
     7.452350653  0.005795237  0.014754941     0.134119605  0.014289298  0.027845892
    -0.839932222  7.870575819  0.006693114    -0.000227176  0.126976099  0.064868901
    -1.190198338 -3.972077885  7.770881861    -0.000254464 -0.000136497  0.128576779
  length of vectors
     7.452367513  7.915269715  8.807983861     0.137723078  0.142586660  0.128577103

VASP's OUTCAR for polymorph S2, relaxed in r2SCAN+rVV10
  FREE ENERGIE OF THE ION-ELECTRON SYSTEM (eV)
  ---------------------------------------------------
  free  energy   TOTEN  =      -178.91646254 eV
  energy  without entropy=     -178.91646254  energy(sigma->0) =     -178.91646254
  in kB      -2.42081    -2.14921    -2.21986    -0.12207     0.01649    -0.04164
  external pressure =       -2.26 kB  Pullay stress =        0.00 kB
 VOLUME and BASIS-vectors are now :
 -----------------------------------------------------------------------------
  energy-cutoff  :      600.00
  volume of cell :      444.81
      direct lattice vectors                 reciprocal lattice vectors
     7.393878072 -0.014079060  0.014106713     0.135219589  0.014260149  0.028611649
    -0.824597400  7.790971869  0.014025690     0.000118821  0.128247959  0.065717799
    -1.215337194 -3.951248917  7.713040074    -0.000247525 -0.000259292  0.129478732
  length of vectors
     7.393904933  7.834500638  8.751022780     0.138947168  0.144105455  0.129479228

VASP's OUTCAR for polymorph S1, relaxed in r2SCAN+D3(BJ)
  FREE ENERGIE OF THE ION-ELECTRON SYSTEM (eV)
  ---------------------------------------------------
  free  energy   TOTEN  =      -185.84563978 eV
  energy  without entropy=     -185.84563978  energy(sigma->0) =     -185.84563978
 Edisp (eV)   -1.86643
  in kB      -1.56448    -1.84305    -2.09367    -0.08618     0.19714     0.06045
  external pressure =       -1.83 kB  Pullay stress =        0.00 kB
 VOLUME and BASIS-vectors are now :
 -----------------------------------------------------------------------------
  energy-cutoff  :      600.00
  volume of cell :      465.96
      direct lattice vectors                 reciprocal lattice vectors
     7.508051312  0.006325913 -0.000269105     0.133181720  0.011082719  0.019685278
    -0.651788026  7.842166534 -0.005398767    -0.000106668  0.127521816  0.021642097
    -1.057949081 -1.344043157  7.914296672     0.000004456  0.000087366  0.126369048
  length of vectors
     7.508053981  7.869207884  8.097024150     0.135084075  0.129345295  0.126369079

VASP's OUTCAR for polymorph S1, relaxed in r2SCAN+D4
  FREE ENERGIE OF THE ION-ELECTRON SYSTEM (eV)
  ---------------------------------------------------
  free  energy   TOTEN  =      -185.58239950 eV
  energy  without entropy=     -185.58239950  energy(sigma->0) =     -185.58239950
  Edisp (eV):   -1.58129
  in kB      -1.64965    -1.80155    -2.14222    -0.07393     0.12977     0.07264
  external pressure =       -1.86 kB  Pullay stress =        0.00 kB
 VOLUME and BASIS-vectors are now :
 -----------------------------------------------------------------------------
  energy-cutoff  :      600.00
  volume of cell :      472.20
      direct lattice vectors                 reciprocal lattice vectors
     7.529464384  0.012223372 -0.004862627     0.132806513  0.010963268  0.019725667
    -0.647511398  7.894719249 -0.028297861    -0.000191567  0.126729867  0.021936718
    -1.066853301 -1.377458195  7.948350327     0.000080566  0.000457893  0.125902438
  length of vectors
     7.529475876  7.921279177  8.137065808     0.134710301  0.128614601  0.125903296

VASP's OUTCAR for polymorph S1, relaxed in r2SCAN+rVV10
  FREE ENERGIE OF THE ION-ELECTRON SYSTEM (eV)
  ---------------------------------------------------
  free  energy   TOTEN  =      -178.90586537 eV
  energy  without entropy=     -178.90586537  energy(sigma->0) =     -178.90586537
  in kB      -1.61677    -1.88556    -1.94756    -0.11248     0.19801     0.04599
  external pressure =       -1.82 kB  Pullay stress =        0.00 kB
 VOLUME and BASIS-vectors are now :
 -----------------------------------------------------------------------------
  energy-cutoff  :      600.00
  volume of cell :      460.35
      direct lattice vectors                 reciprocal lattice vectors
     7.480211878 -0.018197987  0.029830989     0.133631155  0.010788877  0.020347338
    -0.637145917  7.807581845  0.044600808     0.000221962  0.127970731  0.022409159
    -1.087384087 -1.376459913  7.871243243    -0.000507702 -0.000766009  0.126840643
  length of vectors
     7.480293497  7.833663154  8.064336069     0.135601252  0.129918157  0.126843972

VASP's OUTCAR for polymorph S33, relaxed in r2SCAN+D3(BJ)
  FREE ENERGIE OF THE ION-ELECTRON SYSTEM (eV)
  ---------------------------------------------------
  free  energy   TOTEN  =      -185.55901129 eV
  energy  without entropy=     -185.55901129  energy(sigma->0) =     -185.55901129
 Edisp (eV)   -1.87073
  in kB      -1.87065    -1.57435    -1.90658    -0.00043     0.01455    -0.00004
  external pressure =       -1.78 kB  Pullay stress =        0.00 kB
 VOLUME and BASIS-vectors are now :
 -----------------------------------------------------------------------------
  energy-cutoff  :      600.00
  volume of cell :      468.40
      direct lattice vectors                 reciprocal lattice vectors
     6.703489897  0.001303468 -0.000904944     0.149174889 -0.002056668 -0.011402230
     0.096233056  6.981204231 -0.000216076    -0.000034503  0.143240714 -0.049266481
     0.812483512  3.442616526 10.008728083     0.000013487  0.000002906  0.099910701
  length of vectors
     6.703490085  6.981867469 10.615383923     0.149624157  0.151476366  0.099910702

VASP's OUTCAR for polymorph S33, relaxed in r2SCAN+D4
  FREE ENERGIE OF THE ION-ELECTRON SYSTEM (eV)
  ---------------------------------------------------
  free  energy   TOTEN  =      -185.29367259 eV
  energy  without entropy=     -185.29367259  energy(sigma->0) =     -185.29367259
  Edisp (eV):   -1.58512
  in kB      -1.60911    -1.30535    -1.38758    -0.02205     0.05021    -0.00367
  external pressure =       -1.43 kB  Pullay stress =        0.00 kB
 VOLUME and BASIS-vectors are now :
 -----------------------------------------------------------------------------
  energy-cutoff  :      600.00
  volume of cell :      473.77
      direct lattice vectors                 reciprocal lattice vectors
     6.715531786 -0.002340484  0.003176853     0.148913321 -0.001941625 -0.011546693
     0.092645083  7.081945687  0.003949446     0.000072678  0.141230834 -0.049584687
     0.818217572  3.497858228  9.964062157    -0.000047507 -0.000055360  0.100384010
  length of vectors
     6.715532945  7.082552748 10.591837747     0.149372933  0.149682314  0.100384036

VASP's OUTCAR for polymorph S33, relaxed in r2SCAN+rVV10
  FREE ENERGIE OF THE ION-ELECTRON SYSTEM (eV)
  ---------------------------------------------------
  free  energy   TOTEN  =      -178.58750940 eV
  energy  without entropy=     -178.58750940  energy(sigma->0) =     -178.58750940
  in kB      -1.92951    -1.95451    -2.22771     0.06118    -0.08456     0.10330
  external pressure =       -2.04 kB  Pullay stress =        0.00 kB
 VOLUME and BASIS-vectors are now :
 -----------------------------------------------------------------------------
  energy-cutoff  :      600.00
  volume of cell :      462.43
      direct lattice vectors                 reciprocal lattice vectors
     6.684615617  0.003639617 -0.004540552     0.149590500 -0.001974341 -0.011495490
     0.090865640  6.894667423 -0.001721521    -0.000112374  0.145028828 -0.049184567
     0.815851789  3.402920100 10.032208649     0.000067685  0.000023993  0.099665305
  length of vectors
     6.684618150  6.895266376 10.625003045     0.150044533  0.153142076  0.099665331

VASP's OUTCAR for polymorph S4, relaxed in r2SCAN+D3(BJ)
  FREE ENERGIE OF THE ION-ELECTRON SYSTEM (eV)
  ---------------------------------------------------
  free  energy   TOTEN  =      -185.68893267 eV
  energy  without entropy=     -185.68893267  energy(sigma->0) =     -185.68893267
 Edisp (eV)   -1.94188
  in kB      -1.72658    -1.30892    -1.80141    -0.01299    -0.09487    -0.02289
  external pressure =       -1.61 kB  Pullay stress =        0.00 kB
 VOLUME and BASIS-vectors are now :
 -----------------------------------------------------------------------------
  energy-cutoff  :      600.00
  volume of cell :      451.21
      direct lattice vectors                 reciprocal lattice vectors
     6.525353594  0.003830931  0.013532638     0.153177899  0.033615234  0.024479364
    -1.535857276  7.001897490 -0.004535860    -0.000194551  0.142810336  0.053383231
    -0.767694986 -3.691746977  9.873330273    -0.000210039  0.000019534  0.101273921
  length of vectors
     6.525368751  7.168364291 10.568869477     0.158722059  0.152461797  0.101274141

VASP's OUTCAR for polymorph S4, relaxed in r2SCAN+D4
  FREE ENERGIE OF THE ION-ELECTRON SYSTEM (eV)
  ---------------------------------------------------
  free  energy   TOTEN  =      -185.40881091 eV
  energy  without entropy=     -185.40881091  energy(sigma->0) =     -185.40881091
  Edisp (eV):   -1.64391
  in kB      -1.69075    -1.14232    -1.76153    -0.04294    -0.10055     0.00337
  external pressure =       -1.53 kB  Pullay stress =        0.00 kB
 VOLUME and BASIS-vectors are now :
 -----------------------------------------------------------------------------
  energy-cutoff  :      600.00
  volume of cell :      455.61
      direct lattice vectors                 reciprocal lattice vectors
     6.539275575 -0.000017407  0.020518826     0.152846016  0.033482624  0.024287995
    -1.543225609  7.048824199 -0.005650540    -0.000166920  0.141873829  0.053317293
    -0.756598003 -3.714762451  9.882371112    -0.000317451  0.000011600  0.101170347
  length of vectors
     6.539307767  7.215781302 10.584571763     0.158344237  0.151561687  0.101170845

VASP's OUTCAR for polymorph S4, relaxed in r2SCAN+rVV10
  FREE ENERGIE OF THE ION-ELECTRON SYSTEM (eV)
  ---------------------------------------------------
  free  energy   TOTEN  =      -178.74009581 eV
  energy  without entropy=     -178.74009581  energy(sigma->0) =     -178.74009581
  in kB      -1.72615    -1.60920    -1.85644     0.03452     0.07158     0.10168
  external pressure =       -1.73 kB  Pullay stress =        0.00 kB
 VOLUME and BASIS-vectors are now :
 -----------------------------------------------------------------------------
  energy-cutoff  :      600.00
  volume of cell :      445.47
      direct lattice vectors                 reciprocal lattice vectors
     6.511545351  0.058863932 -0.014238156     0.153304469  0.035620290  0.024283737
    -1.599160174  6.894489371 -0.017514222    -0.001194506  0.144900360  0.052768469
    -0.730163357 -3.616595612  9.914515873     0.000218049  0.000307124  0.100990302
  length of vectors
     6.511826974  7.077542207 10.578777214     0.159250637  0.154214307  0.100991005

VASP's OUTCAR for polymorph S3, relaxed in r2SCAN+D3(BJ)
  FREE ENERGIE OF THE ION-ELECTRON SYSTEM (eV)
  ---------------------------------------------------
  free  energy   TOTEN  =      -557.36771023 eV
  energy  without entropy=     -557.36771023  energy(sigma->0) =     -557.36771023
 Edisp (eV)   -5.84905
  in kB      -2.07497    -1.93904    -1.96053     0.04797     0.05185    -0.06258
  external pressure =       -1.99 kB  Pullay stress =        0.00 kB
 VOLUME and BASIS-vectors are now :
 -----------------------------------------------------------------------------
  energy-cutoff  :      600.00
  volume of cell :     1343.79
      direct lattice vectors                 reciprocal lattice vectors
     7.866854327 -0.020952500 -0.007822860     0.126952492 -0.061656383  0.001101787
     3.855976999  7.939590073  0.000471373     0.000314550  0.125799546 -0.020618921
     1.522090300  3.518004328 21.487162978     0.000046213 -0.000025207  0.046540269
  length of vectors
     7.866886119  8.826417698 21.826389673     0.141137022  0.127478486  0.046540298

VASP's OUTCAR for polymorph S3, relaxed in r2SCAN+D4
  FREE ENERGIE OF THE ION-ELECTRON SYSTEM (eV)
  ---------------------------------------------------
  free  energy   TOTEN  =      -556.53073957 eV
  energy  without entropy=     -556.53073957  energy(sigma->0) =     -556.53073957
  Edisp (eV):   -4.93598
  in kB      -1.93339    -1.72648    -1.71718     0.03024    -0.03148    -0.00859
  external pressure =       -1.79 kB  Pullay stress =        0.00 kB
 VOLUME and BASIS-vectors are now :
 -----------------------------------------------------------------------------
  energy-cutoff  :      600.00
  volume of cell :     1362.83
      direct lattice vectors                 reciprocal lattice vectors
     7.917000812 -0.024819074 -0.005360414     0.126118654 -0.061421140  0.001101561
     3.876779533  7.960493396  0.007590746     0.000379335  0.125455271 -0.020611508
     1.536982001  3.543244373 21.594815946     0.000031173 -0.000059345  0.046314929
  length of vectors
     7.917041530  8.854317154 21.937478663     0.140284300  0.127137733  0.046314977

VASP's OUTCAR for polymorph S3, relaxed in r2SCAN+rVV10
  FREE ENERGIE OF THE ION-ELECTRON SYSTEM (eV)
  ---------------------------------------------------
  free  energy   TOTEN  =      -536.57758644 eV
  energy  without entropy=     -536.57758644  energy(sigma->0) =     -536.57758644
  in kB      -1.89473    -1.95334    -2.00958    -0.03666     0.02985    -0.07058
  external pressure =       -1.95 kB  Pullay stress =        0.00 kB
 VOLUME and BASIS-vectors are now :
 -----------------------------------------------------------------------------
  energy-cutoff  :      600.00
  volume of cell :     1323.67
      direct lattice vectors                 reciprocal lattice vectors
     7.826012833 -0.000437380 -0.016198515     0.127777230 -0.062246835  0.000831151
     3.857450939  7.918026969 -0.026802942    -0.000036354  0.126240806 -0.020972565
     1.589136309  3.547160210 21.348776089     0.000096906  0.000111263  0.046815393
  length of vectors
     7.826029610  8.807712372 21.699722124     0.142135075  0.127971055  0.046815625

VASP's OUTCAR for polymorph S16, relaxed in r2SCAN+D3(BJ)
  FREE ENERGIE OF THE ION-ELECTRON SYSTEM (eV)
  ---------------------------------------------------
  free  energy   TOTEN  =      -371.18941233 eV
  energy  without entropy=     -371.18941233  energy(sigma->0) =     -371.18941233
 Edisp (eV)   -3.78631
  in kB      -2.07430    -1.89953    -1.71765     0.03967     0.08022    -0.02682
  external pressure =       -1.90 kB  Pullay stress =        0.00 kB
 VOLUME and BASIS-vectors are now :
 -----------------------------------------------------------------------------
  energy-cutoff  :      600.00
  volume of cell :      923.63
      direct lattice vectors                 reciprocal lattice vectors
     6.676882131 -0.002483975 -0.007395556     0.149732988 -0.018836174 -0.027543854
     1.353609623 10.729180035  0.021177531     0.000033719  0.093201215 -0.000861936
     2.386064130  0.118346036 12.890110614     0.000085852 -0.000163930  0.077564466
  length of vectors
     6.676886689 10.814250400 13.109624688     0.153406105  0.093205206  0.077564687

VASP's OUTCAR for polymorph S16, relaxed in r2SCAN+D4
  FREE ENERGIE OF THE ION-ELECTRON SYSTEM (eV)
  ---------------------------------------------------
  free  energy   TOTEN  =      -370.65352898 eV
  energy  without entropy=     -370.65352898  energy(sigma->0) =     -370.65352898
  Edisp (eV):   -3.21064
  in kB      -2.17709    -2.07366    -1.61551     0.05949     0.08000    -0.01708
  external pressure =       -1.96 kB  Pullay stress =        0.00 kB
 VOLUME and BASIS-vectors are now :
 -----------------------------------------------------------------------------
  energy-cutoff  :      600.00
  volume of cell :      933.79
      direct lattice vectors                 reciprocal lattice vectors
     6.691713074 -0.007188674 -0.012921658     0.149366001 -0.018647582 -0.027204686
     1.349042454 10.749153066  0.038793563     0.000097970  0.093021953 -0.001015098
     2.380751358  0.139093300 12.976056953     0.000148447 -0.000296670  0.077040957
  length of vectors
     6.691729411 10.833545685 13.193383873     0.152964144  0.093027543  0.077041672

VASP's OUTCAR for polymorph S16, relaxed in r2SCAN+rVV10
  FREE ENERGIE OF THE ION-ELECTRON SYSTEM (eV)
  ---------------------------------------------------
  free  energy   TOTEN  =      -357.25836372 eV
  energy  without entropy=     -357.25836372  energy(sigma->0) =     -357.25836372
  in kB      -2.73906    -2.48915    -2.41616     0.05306     0.13334    -0.06802
  external pressure =       -2.55 kB  Pullay stress =        0.00 kB
 VOLUME and BASIS-vectors are now :
 -----------------------------------------------------------------------------
  energy-cutoff  :      600.00
  volume of cell :      913.14
      direct lattice vectors                 reciprocal lattice vectors
     6.663994923 -0.001860399 -0.024976693     0.149948070 -0.019164209 -0.028473315
     1.357715178 10.740069607 -0.078605734     0.000021074  0.093097002 -0.001311619
     2.443485664  0.179043572 12.747540147     0.000293928  0.000536519  0.078382631
  length of vectors
     6.664041989 10.825833202 12.980849687     0.153825942  0.093106244  0.078385018

VASP's OUTCAR for polymorph S5, relaxed in r2SCAN+D3(BJ)
  FREE ENERGIE OF THE ION-ELECTRON SYSTEM (eV)
  ---------------------------------------------------
  free  energy   TOTEN  =      -371.23079277 eV
  energy  without entropy=     -371.23079277  energy(sigma->0) =     -371.23079277
 Edisp (eV)   -3.93202
  in kB      -1.40005    -1.28195    -1.18499     0.02074     0.07876     0.00331
  external pressure =       -1.29 kB  Pullay stress =        0.00 kB
 VOLUME and BASIS-vectors are now :
 -----------------------------------------------------------------------------
  energy-cutoff  :      600.00
  volume of cell :      891.59
      direct lattice vectors                 reciprocal lattice vectors
     6.655169807  0.008557055  0.007556140     0.150218878  0.015989524  0.017341667
    -0.948676257  8.865101767  0.043843805    -0.000149883  0.112764509  0.004309959
    -1.682090457 -0.579568544 15.105166394    -0.000074710 -0.000335305  0.066181330
  length of vectors
     6.655179598  8.915825159 15.209581842     0.152059559  0.112846943  0.066182221

VASP's OUTCAR for polymorph S5, relaxed in r2SCAN+D4
  FREE ENERGIE OF THE ION-ELECTRON SYSTEM (eV)
  ---------------------------------------------------
  free  energy   TOTEN  =      -370.66957047 eV
  energy  without entropy=     -370.66957047  energy(sigma->0) =     -370.66957047
  Edisp (eV):   -3.31148
  in kB      -2.43827    -1.81094    -1.69502     0.01191     0.47255    -0.06971
  external pressure =       -1.98 kB  Pullay stress =        0.00 kB
 VOLUME and BASIS-vectors are now :
 -----------------------------------------------------------------------------
  energy-cutoff  :      600.00
  volume of cell :      905.43
      direct lattice vectors                 reciprocal lattice vectors
     6.667863606  0.010779470  0.003716175     0.149937864  0.015814910  0.017302301
    -0.947567748  8.926915377  0.051896079    -0.000183361  0.111976946  0.004191659
    -1.694212749 -0.571925130 15.204427541    -0.000036021 -0.000386068  0.065751780
  length of vectors
     6.667873355  8.977215381 15.309215265     0.151759164  0.112055522  0.065752923

VASP's OUTCAR for polymorph S5, relaxed in r2SCAN+rVV10
  FREE ENERGIE OF THE ION-ELECTRON SYSTEM (eV)
  ---------------------------------------------------
  free  energy   TOTEN  =      -357.31910318 eV
  energy  without entropy=     -357.31910318  energy(sigma->0) =     -357.31910318
  in kB      -1.84422    -2.33378    -2.58046     0.00394    -0.06088     0.00261
  external pressure =       -2.25 kB  Pullay stress =        0.00 kB
 VOLUME and BASIS-vectors are now :
 -----------------------------------------------------------------------------
  energy-cutoff  :      600.00
  volume of cell :      883.27
      direct lattice vectors                 reciprocal lattice vectors
     6.663456796  0.039646647  0.029817573     0.149887527  0.017228005  0.018375250
    -1.013697851  8.808036440  0.010654087    -0.000697800  0.113446208  0.005097660
    -1.763690572 -0.686208556 15.029848379    -0.000296866 -0.000114596  0.066494203
  length of vectors
     6.663641453  8.866183100 15.148525635     0.151989226  0.113562824  0.066494964

VASP's OUTCAR for polymorph S30, relaxed in r2SCAN+D3(BJ)
  FREE ENERGIE OF THE ION-ELECTRON SYSTEM (eV)
  ---------------------------------------------------
  free  energy   TOTEN  =      -185.54674988 eV
  energy  without entropy=     -185.54674988  energy(sigma->0) =     -185.54674988
 Edisp (eV)   -1.92720
  in kB      -1.84613    -1.65950    -1.96622     0.07665     0.00189    -0.07037
  external pressure =       -1.82 kB  Pullay stress =        0.00 kB
 VOLUME and BASIS-vectors are now :
 -----------------------------------------------------------------------------
  energy-cutoff  :      600.00
  volume of cell :      453.67
      direct lattice vectors                 reciprocal lattice vectors
     6.685431137 -0.002854910 -0.009043313     0.149560802 -0.032163440 -0.003288091
     1.581889549  7.353543072  0.022332443     0.000027517  0.136051609 -0.022608276
     0.532842706  1.533966723  9.231721361     0.000146442 -0.000360629  0.108373631
  length of vectors
     6.685437863  7.521799585  9.373454782     0.153015463  0.137917277  0.108374330

VASP's OUTCAR for polymorph S30, relaxed in r2SCAN+D4
  FREE ENERGIE OF THE ION-ELECTRON SYSTEM (eV)
  ---------------------------------------------------
  free  energy   TOTEN  =      -185.27222284 eV
  energy  without entropy=     -185.27222284  energy(sigma->0) =     -185.27222284
  Edisp (eV):   -1.63307
  in kB      -1.83335    -1.47318    -1.96618     0.13360     0.08571    -0.09793
  external pressure =       -1.76 kB  Pullay stress =        0.00 kB
 VOLUME and BASIS-vectors are now :
 -----------------------------------------------------------------------------
  energy-cutoff  :      600.00
  volume of cell :      458.58
      direct lattice vectors                 reciprocal lattice vectors
     6.699677826 -0.000267828 -0.010827759     0.149254474 -0.032000666 -0.003189643
     1.588085613  7.403612970  0.033964444    -0.000031422  0.135180461 -0.022786078
     0.532107907  1.559629889  9.251911271     0.000174792 -0.000533709  0.108165691
  length of vectors
     6.699686581  7.572097101  9.397523417     0.152679778  0.137087430  0.108167149

VASP's OUTCAR for polymorph S30, relaxed in r2SCAN+rVV10
  FREE ENERGIE OF THE ION-ELECTRON SYSTEM (eV)
  ---------------------------------------------------
  free  energy   TOTEN  =      -178.59190007 eV
  energy  without entropy=     -178.59190007  energy(sigma->0) =     -178.59190007
  in kB      -2.04725    -1.88710    -2.37877     0.08359     0.04617     0.02718
  external pressure =       -2.10 kB  Pullay stress =        0.00 kB
 VOLUME and BASIS-vectors are now :
 -----------------------------------------------------------------------------
  energy-cutoff  :      600.00
  volume of cell :      447.45
      direct lattice vectors                 reciprocal lattice vectors
     6.665847248  0.032125663  0.003086578     0.150173936 -0.031945806 -0.003316963
     1.545380390  7.269384698 -0.045371342    -0.000652312  0.137558440 -0.022984847
     0.532706931  1.545434479  9.233912487    -0.000053403  0.000686579  0.108184628
  length of vectors
     6.665925376  7.431972349  9.377488162     0.153570009  0.139467032  0.108186820

VASP's OUTCAR for polymorph S38, relaxed in r2SCAN+D3(BJ)
  FREE ENERGIE OF THE ION-ELECTRON SYSTEM (eV)
  ---------------------------------------------------
  free  energy   TOTEN  =      -371.14010871 eV
  energy  without entropy=     -371.14010871  energy(sigma->0) =     -371.14010871
 Edisp (eV)   -3.78569
  in kB      -1.92634    -1.90295    -1.82618    -0.04245     0.16368    -0.02658
  external pressure =       -1.89 kB  Pullay stress =        0.00 kB
 VOLUME and BASIS-vectors are now :
 -----------------------------------------------------------------------------
  energy-cutoff  :      600.00
  volume of cell :      925.04
      direct lattice vectors                 reciprocal lattice vectors
     6.689207456 -0.007406800 -0.007297415     0.149471827 -0.021512083  0.001013220
     1.341673015  9.324543354  0.047406614     0.000094804  0.107342315 -0.022048919
     0.338155445  3.048743474 14.843867604     0.000073179 -0.000353393  0.067438803
  length of vectors
     6.689215537  9.420692258 15.157492910     0.151015308  0.109583468  0.067439768

VASP's OUTCAR for polymorph S38, relaxed in r2SCAN+D4
  FREE ENERGIE OF THE ION-ELECTRON SYSTEM (eV)
  ---------------------------------------------------
  free  energy   TOTEN  =      -370.60323811 eV
  energy  without entropy=     -370.60323811  energy(sigma->0) =     -370.60323811
  Edisp (eV):   -3.19834
  in kB      -2.07694    -2.05159    -2.05338    -0.01309    -0.05403    -0.00976
  external pressure =       -2.06 kB  Pullay stress =        0.00 kB
 VOLUME and BASIS-vectors are now :
 -----------------------------------------------------------------------------
  energy-cutoff  :      600.00
  volume of cell :      938.24
      direct lattice vectors                 reciprocal lattice vectors
     6.704550679 -0.021614939 -0.012838845     0.149086681 -0.021110577  0.001208093
     1.325031173  9.362374123  0.083290173     0.000302146  0.106966143 -0.022300421
     0.320456766  3.119716723 14.968367247     0.000126195 -0.000613311  0.066932679
  length of vectors
     6.704597814  9.456040084 15.293375789     0.150578731  0.109266445  0.066935608
